# The sliding calculation for CrI3: Lu2Cr3I12F3

Its self-consistent runs, the preliminary ones and those for corrections included. Energies and band edges depend on the program, functional, cutoff and k-points. VASP's pressures are less well converged than its energies
| Program | Functional | Cutoff (eV) | Cell | Å³/atom | k-points | Energy (eV) | Pressure (GPa) | Largest force (eV/Å) |
| --- | --- | --- | --- | --- | --- | --- | --- | --- |
| VASP | r2scan+rvv10 (spin) | 600 | Cr2I6 | 34.345 | 14 | −184.16882 | −0.036 | 0.0094 |
| VASP | r2scan+rvv10 (spin) | 600 | Cr2I6 | 34.758 | 36 | −184.06150 | 0.093 | 0.1645 |
| VASP | r2scan+rvv10 (spin) | 600 | Cr2I6 | 35.120 | 14 | −184.15954 | −0.169 | 0.0351 |
| VASP | r2scan+rvv10 (spin) | 600 | Cr2I6 | 35.538 | 36 | −184.07880 | −0.075 | 0.0743 |
| VASP | r2scan+rvv10 (spin) | 600 | Cr2I6 | 35.275 | 36 | −183.92992 | 0.287 | 0.2050 |
| VASP | r2scan+rvv10 (spin) | 600 | Cr2I6 | 36.720 | 36 | −183.99931 | −0.070 | 0.0655 |
| VASP | r2scan+rvv10 (spin) | 600 | Cr2I6 | 34.500 | 36 | −184.13901 | −0.007 | 0.0800 |
| VASP | r2scan+rvv10 (spin) | 600 | Cr2I6 | 34.789 | 36 | −184.14120 | −0.070 | 0.0683 |
| VASP | r2scan+rvv10 (spin) | 600 | Cr2I6 | 35.378 | 36 | −183.92626 | 0.295 | 0.1753 |
| VASP | r2scan+rvv10 (spin) | 600 | Cr2I6 | 36.818 | 36 | −183.99514 | −0.064 | 0.0658 |
| VASP | r2scan+rvv10 (spin) | 600 | Cr2I6 | 34.449 | 36 | −184.09937 | 0.049 | 0.0900 |
| VASP | r2scan+rvv10 (spin) | 600 | Cr2I6 | 35.032 | 36 | −184.10892 | −0.076 | 0.0469 |
| VASP | r2scan+rvv10 (spin) | 600 | Cr2I6 | 34.707 | 36 | −184.05882 | 0.101 | 0.1603 |
| VASP | r2scan+rvv10 (spin) | 600 | Cr2I6 | 35.548 | 36 | −184.07930 | −0.087 | 0.0828 |
| VASP | r2scan+rvv10 (spin) | 600 | Cr2I6 | 34.619 | 36 | −184.16264 | −0.085 | 0.0529 |
| VASP | r2scan+rvv10 (spin) | 600 | Cr2I6 | 34.619 | 14 | −184.10750 | −0.009 | 0.0550 |
| VASP | r2scan+rvv10 (spin) | 600 | Cr2I6 | 35.011 | 14 | −184.11189 | −0.087 | 0.0358 |
| VASP | r2scan+rvv10 (spin) | 600 | Cr2I6 | 34.898 | 36 | −184.12306 | −0.054 | 0.0565 |
| VASP | r2scan+rvv10 (spin) | 600 | Cr2I6 | 37.376 | 36 | −183.97698 | −0.100 | 0.0519 |
